# Phonons of S58 in DFT: CsPoF3

Calculated with VASP (r²SCAN+rVV10) and phonopy.

## The displacements

| Run | Atom | Displacement (Å) | Energy above the undisplaced cell (meV) | Restoring force over displacement (eV/Å²) | Electronic steps |
| --- | --- | --- | --- | --- | --- |
| 1 | F 1 | 0.0110 −0.0167 0.0004 | 1.13 | 5.971 | 13 |
| 2 | F 1 | 0.0110 0.0167 −0.0005 | 0.87 | 4.534 | 14 |
| 3 | F 1 | −0.0002 −0.0022 0.0199 | 1.75 | 8.852 | 13 |
| 4 | F 3 | 0.0110 −0.0167 0.0004 | 2.22 | 11.654 | 13 |
| 5 | F 3 | 0.0110 0.0167 −0.0005 | 0.49 | 2.538 | 13 |
| 6 | F 3 | −0.0002 −0.0022 0.0199 | 0.77 | 3.253 | 13 |
| 7 | F 5 | 0.0110 −0.0167 0.0004 | 1.60 | 8.122 | 13 |
| 8 | F 5 | 0.0110 0.0167 −0.0005 | 0.70 | 3.650 | 13 |
| 9 | F 5 | −0.0002 −0.0022 0.0199 | 1.19 | 5.769 | 13 |
| 10 | F 7 | 0.0110 −0.0167 0.0004 | 0.32 | 1.543 | 13 |
| 11 | F 7 | 0.0110 0.0167 −0.0005 | 0.32 | 1.641 | 13 |
| 12 | F 7 | −0.0002 −0.0022 0.0199 | 1.50 | 7.106 | 14 |
| 13 | F 9 | 0.0110 −0.0167 0.0004 | 1.65 | 8.218 | 13 |
| 14 | F 9 | 0.0110 0.0167 −0.0005 | 0.89 | 4.527 | 14 |
| 15 | F 9 | −0.0002 −0.0022 0.0199 | 0.54 | 2.558 | 13 |
| 16 | F 11 | 0.0110 −0.0167 0.0004 | 0.97 | 4.551 | 13 |
| 17 | F 11 | 0.0110 0.0167 −0.0005 | 1.51 | 8.169 | 13 |
| 18 | F 11 | −0.0002 −0.0022 0.0199 | 1.16 | 5.075 | 13 |
| 19 | F 13 | 0.0110 −0.0167 0.0004 | 0.49 | 2.777 | 14 |
| 20 | F 13 | 0.0110 0.0167 −0.0005 | 2.50 | 11.584 | 13 |
| 21 | F 13 | −0.0002 −0.0022 0.0199 | 0.66 | 3.905 | 13 |
| 22 | F 15 | 0.0110 −0.0167 0.0004 | 2.02 | 9.615 | 13 |
| 23 | F 15 | 0.0110 0.0167 −0.0005 | 0.15 | 1.649 | 14 |
| 24 | F 15 | −0.0002 −0.0022 0.0199 | 0.73 | 3.532 | 13 |
| 25 | F 17 | 0.0110 −0.0167 0.0004 | 0.37 | 2.473 | 14 |
| 26 | F 17 | 0.0110 0.0167 −0.0005 | 2.47 | 11.475 | 13 |
| 27 | F 17 | −0.0002 −0.0022 0.0199 | 0.96 | 4.553 | 13 |
| 28 | F 19 | 0.0110 −0.0167 0.0004 | 0.80 | 4.328 | 14 |
| 29 | F 19 | 0.0110 0.0167 −0.0005 | 0.90 | 4.350 | 14 |
| 30 | F 19 | −0.0002 −0.0022 0.0199 | 1.67 | 8.647 | 13 |
| 31 | F 21 | 0.0110 −0.0167 0.0004 | 0.29 | 1.178 | 14 |
| 32 | F 21 | 0.0110 0.0167 −0.0005 | 0.22 | 1.246 | 13 |
| 33 | F 21 | −0.0002 −0.0022 0.0199 | 0.18 | 2.133 | 14 |
| 34 | F 23 | 0.0110 −0.0167 0.0004 | 0.84 | 3.850 | 13 |
| 35 | F 23 | 0.0110 0.0167 −0.0005 | 1.73 | 9.069 | 14 |
| 36 | F 23 | −0.0002 −0.0022 0.0199 | 0.66 | 4.019 | 13 |
| 37 | Cs 25 | 0.0110 −0.0167 0.0004 | 0.61 | 2.865 | 14 |
| 38 | Cs 25 | 0.0110 0.0167 −0.0005 | 0.53 | 2.911 | 13 |
| 39 | Cs 25 | −0.0002 −0.0022 0.0199 | 0.61 | 2.267 | 13 |
| 40 | Cs 27 | 0.0110 −0.0167 0.0004 | 0.60 | 2.592 | 13 |
| 41 | Cs 27 | 0.0110 0.0167 −0.0005 | 0.44 | 2.449 | 13 |
| 42 | Cs 27 | −0.0002 −0.0022 0.0199 | 0.69 | 2.967 | 14 |
| 43 | Cs 29 | 0.0110 −0.0167 0.0004 | 0.33 | 1.652 | 14 |
| 44 | Cs 29 | 0.0110 0.0167 −0.0005 | 0.39 | 1.741 | 13 |
| 45 | Cs 29 | −0.0002 −0.0022 0.0199 | 0.33 | 1.686 | 13 |
| 46 | Cs 31 | 0.0110 −0.0167 0.0004 | 0.61 | 2.922 | 14 |
| 47 | Cs 31 | 0.0110 0.0167 −0.0005 | 0.57 | 3.075 | 13 |
| 48 | Cs 31 | −0.0002 −0.0022 0.0199 | 0.64 | 3.073 | 13 |
| 49 | Po 33 | 0.0110 −0.0167 0.0004 | 4.49 | 23.646 | 13 |
| 50 | Po 33 | 0.0110 0.0167 −0.0005 | 5.11 | 24.492 | 13 |
| 51 | Po 33 | −0.0002 −0.0022 0.0199 | 4.98 | 24.583 | 13 |
| 52 | Po 35 | 0.0110 −0.0167 0.0004 | 0.91 | 3.703 | 13 |
| 53 | Po 35 | 0.0110 0.0167 −0.0005 | 0.48 | 3.209 | 13 |
| 54 | Po 35 | −0.0002 −0.0022 0.0199 | 1.24 | 7.185 | 14 |
| 55 | Po 37 | 0.0110 −0.0167 0.0004 | 0.77 | 4.107 | 13 |
| 56 | Po 37 | 0.0110 0.0167 −0.0005 | 0.91 | 4.152 | 13 |
| 57 | Po 37 | −0.0002 −0.0022 0.0199 | 1.81 | 7.291 | 13 |
| 58 | Po 39 | 0.0110 −0.0167 0.0004 | 5.12 | 25.277 | 13 |
| 59 | Po 39 | 0.0110 0.0167 −0.0005 | 5.09 | 25.177 | 13 |
| 60 | Po 39 | −0.0002 −0.0022 0.0199 | 4.84 | 26.641 | 13 |
| 61 | F 1 | −0.0110 0.0167 −0.0004 | 1.28 | 6.070 | 13 |
| 62 | F 1 | −0.0110 −0.0167 0.0005 | 0.96 | 4.581 | 13 |
| 63 | F 1 | 0.0002 0.0022 −0.0199 | 1.94 | 9.666 | 14 |
| 64 | F 3 | −0.0110 0.0167 −0.0004 | 2.28 | 10.832 | 13 |
| 65 | F 3 | −0.0110 −0.0167 0.0005 | 0.50 | 2.438 | 14 |
| 66 | F 3 | 0.0002 0.0022 −0.0199 | 0.55 | 3.213 | 14 |
| 67 | F 5 | −0.0110 0.0167 −0.0004 | 1.57 | 7.735 | 13 |
| 68 | F 5 | −0.0110 −0.0167 0.0005 | 0.74 | 3.558 | 13 |
| 69 | F 5 | 0.0002 0.0022 −0.0199 | 1.17 | 6.013 | 13 |
| 70 | F 7 | −0.0110 0.0167 −0.0004 | 0.33 | 1.688 | 13 |
| 71 | F 7 | −0.0110 −0.0167 0.0005 | 0.33 | 1.559 | 13 |
| 72 | F 7 | 0.0002 0.0022 −0.0199 | 1.49 | 7.772 | 13 |
| 73 | F 9 | −0.0110 0.0167 −0.0004 | 1.74 | 8.706 | 14 |
| 74 | F 9 | −0.0110 −0.0167 0.0005 | 0.91 | 4.519 | 14 |
| 75 | F 9 | 0.0002 0.0022 −0.0199 | 0.49 | 2.608 | 13 |
| 76 | F 11 | −0.0110 0.0167 −0.0004 | 0.85 | 4.514 | 13 |
| 77 | F 11 | −0.0110 −0.0167 0.0005 | 1.87 | 8.705 | 13 |
| 78 | F 11 | 0.0002 0.0022 −0.0199 | 0.91 | 5.001 | 14 |
| 79 | F 13 | −0.0110 0.0167 −0.0004 | 0.64 | 2.837 | 13 |
| 80 | F 13 | −0.0110 −0.0167 0.0005 | 2.39 | 12.831 | 14 |
| 81 | F 13 | 0.0002 0.0022 −0.0199 | 0.88 | 3.779 | 13 |
| 82 | F 15 | −0.0110 0.0167 −0.0004 | 1.95 | 10.364 | 13 |
| 83 | F 15 | −0.0110 −0.0167 0.0005 | 0.49 | 1.610 | 13 |
| 84 | F 15 | 0.0002 0.0022 −0.0199 | 0.67 | 3.476 | 14 |
| 85 | F 17 | −0.0110 0.0167 −0.0004 | 0.60 | 2.412 | 13 |
| 86 | F 17 | −0.0110 −0.0167 0.0005 | 1.94 | 10.612 | 13 |
| 87 | F 17 | 0.0002 0.0022 −0.0199 | 0.88 | 4.617 | 13 |
| 88 | F 19 | −0.0110 0.0167 −0.0004 | 0.92 | 4.268 | 13 |
| 89 | F 19 | −0.0110 −0.0167 0.0005 | 0.83 | 4.284 | 13 |
| 90 | F 19 | 0.0002 0.0022 −0.0199 | 1.65 | 7.981 | 14 |
| 91 | F 21 | −0.0110 0.0167 −0.0004 | 0.16 | 1.109 | 13 |
| 92 | F 21 | −0.0110 −0.0167 0.0005 | 0.28 | 1.307 | 13 |
| 93 | F 21 | 0.0002 0.0022 −0.0199 | 0.66 | 2.095 | 13 |
| 94 | F 23 | −0.0110 0.0167 −0.0004 | 0.72 | 3.878 | 13 |
| 95 | F 23 | −0.0110 −0.0167 0.0005 | 1.75 | 8.326 | 13 |
| 96 | F 23 | 0.0002 0.0022 −0.0199 | 0.96 | 4.070 | 14 |
| 97 | Cs 25 | −0.0110 0.0167 −0.0004 | 0.53 | 2.863 | 13 |
| 98 | Cs 25 | −0.0110 −0.0167 0.0005 | 0.64 | 2.912 | 14 |
| 99 | Cs 25 | 0.0002 0.0022 −0.0199 | 0.29 | 2.230 | 13 |
| 100 | Cs 27 | −0.0110 0.0167 −0.0004 | 0.43 | 2.580 | 13 |
| 101 | Cs 27 | −0.0110 −0.0167 0.0005 | 0.54 | 2.462 | 13 |
| 102 | Cs 27 | 0.0002 0.0022 −0.0199 | 0.48 | 2.916 | 14 |
| 103 | Cs 29 | −0.0110 0.0167 −0.0004 | 0.33 | 1.694 | 13 |
| 104 | Cs 29 | −0.0110 −0.0167 0.0005 | 0.30 | 1.700 | 13 |
| 105 | Cs 29 | 0.0002 0.0022 −0.0199 | 0.35 | 1.713 | 14 |
| 106 | Cs 31 | −0.0110 0.0167 −0.0004 | 0.56 | 2.920 | 13 |
| 107 | Cs 31 | −0.0110 −0.0167 0.0005 | 0.66 | 3.065 | 13 |
| 108 | Cs 31 | 0.0002 0.0022 −0.0199 | 0.61 | 3.193 | 14 |
| 109 | Po 33 | −0.0110 0.0167 −0.0004 | 4.82 | 22.979 | 14 |
| 110 | Po 33 | −0.0110 −0.0167 0.0005 | 4.56 | 23.932 | 13 |
| 111 | Po 33 | 0.0002 0.0022 −0.0199 | 4.67 | 23.737 | 13 |
| 112 | Po 35 | −0.0110 0.0167 −0.0004 | 0.51 | 3.433 | 13 |
| 113 | Po 35 | −0.0110 −0.0167 0.0005 | 0.85 | 3.413 | 14 |
| 114 | Po 35 | 0.0002 0.0022 −0.0199 | 1.68 | 7.240 | 13 |
| 115 | Po 37 | −0.0110 0.0167 −0.0004 | 0.88 | 4.167 | 14 |
| 116 | Po 37 | −0.0110 −0.0167 0.0005 | 0.72 | 4.011 | 13 |
| 117 | Po 37 | 0.0002 0.0022 −0.0199 | 1.03 | 6.956 | 13 |
| 118 | Po 39 | −0.0110 0.0167 −0.0004 | 5.08 | 25.720 | 13 |
| 119 | Po 39 | −0.0110 −0.0167 0.0005 | 5.08 | 25.697 | 13 |
| 120 | Po 39 | 0.0002 0.0022 −0.0199 | 5.83 | 26.764 | 14 |

## The run that the report quotes

```
DAV:   8    -0.844179304406E+03    0.84410E-04   -0.17309E-04  3872   0.900E-02    0.200E-02
DAV:   9    -0.844179287340E+03    0.17065E-04   -0.13136E-04  3752   0.674E-02    0.210E-02
DAV:  10    -0.844179278761E+03    0.85789E-05   -0.53437E-05  3376   0.347E-02    0.144E-02
DAV:  11    -0.844179270241E+03    0.85207E-05   -0.82843E-06  2792   0.218E-02    0.435E-03
DAV:  12    -0.844179268071E+03    0.21696E-05   -0.79162E-06  2648   0.159E-02    0.187E-03
DAV:  13    -0.844179269340E+03   -0.12685E-05   -0.32617E-06  1920   0.108E-02    0.141E-03
DAV:  14    -0.844179269509E+03   -0.16936E-06   -0.75698E-07  1560   0.824E-03
   1 F= -.84417927E+03 E0= -.84417927E+03  d E =-.146080E-37
```

```
  FREE ENERGIE OF THE ION-ELECTRON SYSTEM (eV)
  ---------------------------------------------------
  free  energy   TOTEN  =      -844.17926951 eV

  energy  without entropy=     -844.17926951  energy(sigma->0) =     -844.17926951
 POSITION                                       TOTAL-FORCE (eV/Angst)
 -----------------------------------------------------------------------------------
      6.03295     -1.08991      0.37125         0.010949     -0.003019      0.013382
      1.66633     -1.10489      0.37811         0.010664     -0.000925      0.012680
      3.94905      3.78126      5.50102         0.012077     -0.006110     -0.019745
      3.94351     -2.83451      5.68332         0.033917     -0.024077     -0.058782
      4.08419      0.58153      0.19603        -0.001782      0.006247      0.007548
      4.07866     -6.03425      0.37834         0.000187      0.007911      0.009888
      5.93768     -4.14229      7.12075        -0.006920      0.001149     -0.101999
      5.94322      2.47348      6.93844        -0.008234      0.000031     -0.022091
      1.60257      0.57474      3.76813         0.012519     -0.047729     -0.064408
      5.96919      0.58972      3.76126         0.004070     -0.008735     -0.017149
      5.97155     -2.49123      3.82607         0.021692      0.083396     -0.088626
      1.60493     -2.50622      3.83293         0.008855      0.013791     -0.021953
      1.69370     -1.12374     14.07073        -0.003144     -0.006748      0.013004
      6.06032     -1.10876     14.06387        -0.003730     -0.008646      0.012076
      6.06031     -3.70600     13.40176         0.001826      0.008925      0.004690
      1.69369     -3.72098     13.40863         0.001242      0.009583      0.004690
      3.94317      1.06463      5.59600         0.007314     -0.005969     -0.017177
      3.93763     -5.55114      5.77831         0.042564      0.032290     -0.066548
      3.98458      2.34826      3.20952        -0.019602     -0.002500     -0.017230
      3.97904     -4.26751      3.39182        -0.089372     -0.002215     -0.137268
      8.31585     -1.02682      8.62775        -0.000308      0.003984      0.019586
      3.94923     -1.04181      8.63462        -0.000041      0.007527      0.020017
      3.91480      2.26871     15.19093        -0.004092     -0.003973      0.014861
      3.90926     -4.34706     15.37323        -0.001927     -0.004375      0.016068
      1.92592      2.43979      0.83003         0.008400      0.001188     -0.032922
      6.29253      2.45478      0.82316        -0.005295      0.002427     -0.017599
      6.22999     -0.86680      6.57324        -0.000926     -0.003432      0.005049
      1.86337     -0.88179      6.58010        -0.005667      0.019120      0.000690
      3.77856      2.61428      8.83512        -0.012741     -0.002166     -0.009355
      3.77303     -4.00149      9.01742         0.009571     -0.003141     -0.019112
      8.13306     -0.96728      2.66902         0.002283     -0.002306     -0.001774
      3.76644     -0.98227      2.67588        -0.003042      0.011112     -0.004271
      4.60641     -2.58084     14.37199        -0.001108     -0.006018     -0.036590
      4.61195      4.03493     14.18969        -0.000673     -0.010138     -0.036595
      3.82711      0.00536     12.19247         0.000588      0.007530      0.010617
      3.82157     -6.61041     12.37478         0.000490      0.007589      0.010731
      1.62772     -0.63354     10.25045        -0.003265     -0.005858     -0.021145
      5.99434     -0.61855     10.24358        -0.003441     -0.006842     -0.021182
      5.34255     -4.22046      4.94273        -0.009691     -0.058286      0.556434
      5.34789      2.39309      4.78030        -0.004206     -0.000592      0.101509
 -----------------------------------------------------------------------------------
    total drift:                                0.002774     -0.002012      0.004786
```

## Frequencies at the wave vectors that the supercell holds, in THz

(0.500, 0.500, 0.000): 0.39 0.73 0.90 0.97 1.07 1.16 1.21 1.29 1.38 1.51 1.62 1.65 1.70 1.79 1.88 1.94 2.06 2.15 2.19 2.27 2.35 2.51 2.60 2.64 2.80 3.01 3.38 3.45 3.70 3.87 3.93 3.97 4.13 4.26 4.33 4.84 4.98 5.24 5.45 5.77 5.80 5.98 6.99 7.28 7.31 7.76 8.10 8.42 9.26 9.54 11.38 11.44 11.94 12.32 13.13 13.24 13.25 13.55 14.91 15.65

Further known sources of error: the phonons' missing dipole–dipole term.
